# Phonons of Sb2Se3 in DFT: Ta5Sb4As5Se8N18

Calculated with VASP (r²SCAN+rVV10) and phonopy.

## The displacements

| Run | Atom | Displacement (Å) | Energy above the undisplaced cell (meV) | Restoring force over displacement (eV/Å²) | Electronic steps |
| --- | --- | --- | --- | --- | --- |
| 1 | Se 1 | 0.0000 −0.0200 0.0000 | 3.18 | 3.731 | 12 |
| 2 | Se 1 | −0.0200 0.0000 0.0000 | 1.45 | 7.292 | 12 |
| 3 | Se 1 | 0.0000 −0.0065 −0.0189 | 1.65 | 4.481 | 13 |
| 4 | Se 13 | 0.0000 −0.0200 0.0000 | 2.45 | 4.397 | 13 |
| 5 | Se 13 | −0.0200 0.0000 0.0000 | −0.26 | 6.829 | 13 |
| 6 | Se 13 | 0.0000 −0.0065 −0.0189 | 0.07 | 5.724 | 12 |
| 7 | Se 25 | 0.0000 −0.0200 0.0000 | 2.69 | 5.515 | 11 |
| 8 | Se 25 | −0.0200 0.0000 0.0000 | 0.84 | 4.544 | 12 |
| 9 | Se 25 | 0.0000 −0.0065 −0.0189 | 3.26 | 4.837 | 13 |
| 10 | Sb 37 | 0.0000 −0.0200 0.0000 | 0.23 | 4.575 | 11 |
| 11 | Sb 37 | −0.0200 0.0000 0.0000 | 2.18 | 8.171 | 12 |
| 12 | Sb 37 | 0.0000 −0.0065 −0.0189 | 2.66 | 4.709 | 12 |
| 13 | Sb 49 | 0.0000 −0.0200 0.0000 | −0.85 | 6.538 | 15 |
| 14 | Sb 49 | −0.0200 0.0000 0.0000 | 3.87 | 6.303 | 12 |
| 15 | Sb 49 | 0.0000 −0.0065 −0.0189 | 1.63 | 4.681 | 14 |
| 16 | Se 1 | 0.0000 0.0200 0.0000 | −1.67 | 3.785 | 12 |
| 17 | Se 1 | 0.0200 0.0000 0.0000 | 1.57 | 7.728 | 11 |
| 18 | Se 1 | 0.0000 0.0065 0.0189 | 0.13 | 4.393 | 15 |
| 19 | Se 13 | 0.0000 0.0200 0.0000 | −0.69 | 4.380 | 12 |
| 20 | Se 13 | 0.0200 0.0000 0.0000 | 2.96 | 6.614 | 12 |
| 21 | Se 13 | 0.0000 0.0065 0.0189 | 2.21 | 5.606 | 12 |
| 22 | Se 25 | 0.0000 0.0200 0.0000 | −0.48 | 5.501 | 12 |
| 23 | Se 25 | 0.0200 0.0000 0.0000 | 0.98 | 4.534 | 11 |
| 24 | Se 25 | 0.0000 0.0065 0.0189 | −1.33 | 4.876 | 15 |
| 25 | Sb 37 | 0.0000 0.0200 0.0000 | 1.63 | 4.764 | 11 |
| 26 | Sb 37 | 0.0200 0.0000 0.0000 | 1.02 | 7.727 | 15 |
| 27 | Sb 37 | 0.0000 0.0065 0.0189 | −0.69 | 5.026 | 15 |
| 28 | Sb 49 | 0.0000 0.0200 0.0000 | 3.42 | 6.338 | 14 |
| 29 | Sb 49 | 0.0200 0.0000 0.0000 | −1.25 | 6.862 | 12 |
| 30 | Sb 49 | 0.0000 0.0065 0.0189 | 0.28 | 4.892 | 15 |

## The run that the report quotes

```
DAV:   6    -0.113488487227E+04    0.23861E-02   -0.89767E-03  1232   0.119E+00    0.100E-01
DAV:   7    -0.113488485655E+04    0.15721E-04   -0.22569E-03  1256   0.358E-01    0.749E-02
DAV:   8    -0.113488477668E+04    0.79870E-04   -0.41928E-04  1232   0.187E-01    0.475E-02
DAV:   9    -0.113488472576E+04    0.50922E-04   -0.96912E-05  1224   0.160E-01    0.210E-02
DAV:  10    -0.113488466756E+04    0.58196E-04   -0.43082E-05   896   0.103E-01    0.564E-03
DAV:  11    -0.113488467445E+04   -0.68917E-05   -0.22005E-05   832   0.771E-02    0.543E-03
DAV:  12    -0.113488467388E+04    0.57241E-06   -0.66800E-06   576   0.253E-02
   1 F= -.11348847E+04 E0= -.11348847E+04  d E =-.493923E-29
```

```
  FREE ENERGIE OF THE ION-ELECTRON SYSTEM (eV)
  ---------------------------------------------------
  free  energy   TOTEN  =     -1134.88467388 eV

  energy  without entropy=    -1134.88467388  energy(sigma->0) =    -1134.88467388
 POSITION                                       TOTAL-FORCE (eV/Angst)
 -----------------------------------------------------------------------------------
     -0.63835    -13.01712    -10.06995        -0.115408      0.120413      0.050702
     -0.63835     -9.01185    -10.06995        -0.003110      0.121182     -0.002577
     -0.63835     -5.00658    -10.06995        -0.003531      0.121616     -0.002647
    -11.41875     -3.00395     -1.49770        -0.002174     -0.121493     -0.001689
    -11.41875    -11.01448     -1.49770        -0.004825     -0.123093     -0.003552
    -11.41875     -7.00922     -1.49770        -0.004014     -0.119547     -0.002750
     -5.39020     -3.00395     -4.28613         0.001222      0.121422     -0.004364
     -5.39020    -11.01448     -4.28613         0.001342      0.121209     -0.002506
     -5.39020     -7.00922     -4.28613         0.001007      0.121159     -0.003136
     -6.66690    -13.01712     -7.28152        -0.000671     -0.121213      0.001452
     -6.66690     -9.01185     -7.28152        -0.001084     -0.121419      0.000843
     -6.66690     -5.00658     -7.28152        -0.000903     -0.121553      0.000817
     -9.52317    -15.01975     -9.32666        -0.097858      0.078700     -0.088480
     -9.52317    -11.01448     -9.32666        -0.098513      0.077833     -0.088310
     -9.52317     -7.00922     -9.32666        -0.082612      0.078058     -0.085314
     -2.53393     -1.00132     -2.24099         0.081458     -0.072521      0.088045
     -2.53393     -9.01185     -2.24099         0.080558     -0.077981      0.086059
     -2.53393     -5.00658     -2.24099         0.081403     -0.083548      0.088011
     -8.56248    -13.01712     -3.54283         0.081540      0.078294     -0.084088
     -8.56248     -9.01185     -3.54283         0.081550      0.078463     -0.084410
     -8.56248     -5.00658     -3.54283         0.081472      0.078476     -0.084086
     -3.49462     -3.00395     -8.02481        -0.080584     -0.078059      0.084539
     -3.49462    -11.01448     -8.02481        -0.081314     -0.077980      0.084432
     -3.49462     -7.00922     -8.02481        -0.081443     -0.078557      0.083957
     -4.48997    -13.01712    -10.94085        -0.003237      0.078569      0.093301
     -4.48997     -9.01185    -10.94085        -0.003147      0.078911      0.094176
     -4.48997     -5.00658    -10.94085        -0.003213      0.079216      0.093913
     -7.56713     -3.00395     -0.62679         0.002933     -0.078898     -0.093040
     -7.56713    -11.01448     -0.62679         0.003183     -0.080804     -0.094435
     -7.56713     -7.00922     -0.62679         0.003994     -0.077448     -0.094840
     -1.53858     -3.00395     -5.15703         0.004912      0.078215      0.099502
     -1.53858    -11.01448     -5.15703         0.003813      0.080120      0.096401
     -1.53858     -7.00922     -5.15703         0.003508      0.078015      0.095407
    -10.51851    -13.01712     -6.41062        -0.004685     -0.078978     -0.094002
    -10.51851     -9.01185     -6.41062        -0.007480     -0.080696     -0.092615
    -10.51851     -5.00658     -6.41062        -0.006845     -0.078091     -0.093451
    -10.33768    -13.01712    -11.11861         0.191181     -0.033438      0.060843
    -10.31768     -9.01185    -11.11861         0.035131     -0.037569      0.111024
    -10.31768     -5.00658    -11.11861         0.034757     -0.030148      0.111408
     -1.73942     -3.00395     -0.44903        -0.025688      0.033559     -0.097966
     -1.73942    -11.01448     -0.44903        -0.039701      0.019178     -0.111242
     -1.73942     -7.00922     -0.44903        -0.039456      0.048493     -0.112041
     -7.76797     -3.00395     -5.33479        -0.026390     -0.033504      0.100163
     -7.76797    -11.01448     -5.33479        -0.027137     -0.033801      0.100144
     -7.76797     -7.00922     -5.33479        -0.026298     -0.033908      0.101230
     -4.28913    -13.01712     -6.23286         0.025711      0.033433     -0.100023
     -4.28913     -9.01185     -6.23286         0.027435      0.033874     -0.100109
     -4.28913     -5.00658     -6.23286         0.026292      0.033645     -0.099861
    -11.69154     -3.00395     -7.75630         0.143093     -0.117262      0.073669
    -11.69154    -11.01448     -7.75630         0.142276     -0.097857      0.074130
    -11.69154     -7.00922     -7.75630         0.128311     -0.107705      0.072169
     -0.36556    -13.01712     -3.81134        -0.128986      0.106322     -0.075475
     -0.36556     -9.01185     -3.81134        -0.128983      0.107492     -0.078285
     -0.36556     -5.00658     -3.81134        -0.129606      0.110392     -0.076630
     -6.39411     -1.00132     -1.97248        -0.128962     -0.102850      0.075080
     -6.39411     -9.01185     -1.97248        -0.132174     -0.107677      0.075889
     -6.39411     -5.00658     -1.97248        -0.129851     -0.112076      0.075524
     -5.66299    -15.01975     -9.59517         0.126546      0.108159     -0.074244
     -5.66299    -11.01448     -9.59517         0.126220      0.107447     -0.074111
     -5.66299     -7.00922     -9.59517         0.129033      0.107805     -0.072548
 -----------------------------------------------------------------------------------
    total drift:                                0.003009     -0.000455     -0.001303
```

## Frequencies at the wave vectors that the supercell holds, in THz

(−0.333, 0.333, 0.000): 1.10 1.13 1.28 1.30 1.34 1.47 1.50 1.55 1.57 1.63 1.73 1.75 1.82 1.85 2.03 2.15 2.30 2.35 2.44 2.52 2.59 2.66 2.70 2.72 2.82 2.82 2.96 3.01 3.19 3.21 3.35 3.46 3.53 3.55 3.64 3.69 4.06 4.09 4.31 4.31 4.32 4.40 4.44 4.50 4.75 4.86 4.93 4.96 5.13 5.17 5.25 5.47 5.70 5.79 5.84 5.91 6.24 6.29 6.38 6.41

Further known sources of error: the mesh of k-points or wave vectors.
